# A search for the whole electrode reaction for S1: ZrBClO3

Its self-consistent runs, the preliminary ones and those for corrections included. Energies and band edges depend on the cutoff and k-points, and different programs and functionals share no zero
| Program | Functional | Cutoff (eV) | Cell | Å³/atom | k-points | Energy (eV) | Pressure (GPa) | Largest force (eV/Å) |
| --- | --- | --- | --- | --- | --- | --- | --- | --- |
| VASP | r2scan+rvv10 (spin) | 500 | Zr2Cl8 | 30.269 | 8 | −115.90054 |  | 0.0500 |
| VASP | r2scan+rvv10 | 600 | Zr2Cl8 | 27.317 | 7 | −116.04736 | −0.032 | 0.0088 |
| VASP | r2scan+rvv10 | 600 | Zr2Cl8 | 27.317 | 26 | −116.05313 | 0.021 | 0.0056 |
| VASP | r2scan+rvv10 (spin) | 500 | Zr4O8 | 11.830 | 14 | −189.12728 |  | 0.0606 |
| VASP | r2scan+rvv10 | 600 | Zr4O8 | 11.688 | 10 | −189.20289 | 0.127 | 0.0070 |
| VASP | r2scan+rvv10 | 600 | Zr4O8 | 11.688 | 50 | −189.20403 | 0.124 | 0.0074 |
| VASP | r2scan+rvv10 (spin) | 500 | Zr1B2 | 10.289 | 21 | −42.17454 |  | 0.0000 |
| VASP | r2scan+rvv10 | 600 | Zr1B2 | 10.254 | 32 | −42.24086 | 0.047 | 0.0000 |
| VASP | r2scan+rvv10 (spin) | 500 | Zr1B2 | 10.254 | 70 | −42.22616 |  | 0.0000 |
| VASP | r2scan+rvv10 | 500 | Zr1B2 | 10.254 | 70 | −42.22616 |  | 0.0000 |
| VASP | r2scan+rvv10 | 600 | Zr1B2 | 10.254 | 264 | −42.24924 | −0.011 | 0.0000 |
| VASP | r2scan+rvv10 (spin) | 500 | Li1Cl1 | 16.998 | 10 | −14.03082 |  | 0.0000 |
| VASP | r2scan+rvv10 | 600 | Li1Cl1 | 16.451 | 10 | −14.03993 | −0.006 | 0.0000 |
| VASP | r2scan+rvv10 | 600 | Li1Cl1 | 16.451 | 35 | −14.04104 | 0.012 | 0.0000 |
| VASP | r2scan+rvv10 (spin) | 500 | Li8Zr1O6 | 8.855 | 10 | −127.60373 |  | 0.0792 |
| VASP | r2scan+rvv10 | 600 | Li8Zr1O6 | 8.795 | 5 | −127.64680 | 0.005 | 0.0074 |
| VASP | r2scan+rvv10 | 600 | Li8Zr1O6 | 8.795 | 35 | −127.64692 | 0.008 | 0.0074 |
